# Powder patterns and thermal motion: Zn5Fe5Co5Br24O3, polymorph S526

DFT here is VASP in r²SCAN+rVV10.

The nominal charges in Zn5Fe5Co5Br24O3 are Zn +2, Fe +2, Co +2, Br -1 and O -2.

Conventional cell of polymorph S526 at 300 K, from DFT's static cell and the learned potential's expansion by zero-point and thermal motion together
| Space group | a (Å) | b | c | α (°) | β | γ |
| --- | --- | --- | --- | --- | --- | --- |
| P1 | 6.480 | 6.506 | 28.008 | 95.5 | 91.1 | 119.7 |

Its highest X-ray peaks from 2θ = 3.1° to 70°, simulated for a wavelength of 1.5406 Å and lines 0.12° wide, each given by the reflection that adds the most at its top, and how far the learned potential's own cell would shift that
| h k l | d (Å) | 2θ (°) | Peak's height (highest = 100) | Shift in 2θ (°) |
| --- | --- | --- | --- | --- |
| 0 0 4 | 6.948 | 12.73 | 100 | −0.03 |
| 0 0 5 | 5.559 | 15.93 | 57 | −0.03 |
| −2 1 4 | 2.958 | 30.19 | 82 | 0.02 |
| −1 2 4 | 2.832 | 31.56 | 72 | 0.23 |
| 1 1 −6 | 2.811 | 31.81 | 89 | −0.12 |
| 2 −1 5 | 2.775 | 32.23 | 59 | −0.19 |

Mean square displacements in S526 at 300 K, in the learned potential (Å²)
| O | Fe | Co | Zn | Br |
| --- | --- | --- | --- | --- |
| 0.0161 | 0.0183 | 0.0161 | 0.0197 | 0.0171 |

Limits and warnings
Texture, absorption, anomalous scattering and diffuse scattering are left out.
The neutron pattern is the nuclei's alone, with no magnetic lines.
In S526 42% of the rms force at 600 K isn't harmonic, so its values at that temperature and above are rough.
No separate long-range electric term is added to the phonons, so the splitting of longitudinal from transverse optical modes is missing at Γ and rough near it.
Fluorescence from Co and Fe would raise the background at this wavelength (copper Kα₁).
